# The study of a defect in HSE06 for F3-1: Zn5SbSe4SCl3

Its self-consistent runs, the preliminary ones and those for corrections included. Energies and band edges depend on the cutoff and k-points, and different programs and functionals share no zero. A gap that is reported also takes in k-points off these meshes
| Program | Functional | Cutoff (eV) | Cell | Å³/atom | k-points | Energy (eV) | Band edges on its mesh (eV) | Pressure (GPa) | Largest force (eV/Å) |
| --- | --- | --- | --- | --- | --- | --- | --- | --- | --- |
| Our DFT code | r2scan+rvv10 | 500 | Zn5Sb1Se4S1Cl3 | 24.535 | 12 | −49193.58068 | 5.1471 7.1670 | −0.089 | 0.0278 |
| Our DFT code | r2scan+rvv10 | 500 | Zn5Sb1Se4S1Cl3 | 24.516 | 12 | −49193.58105 | 5.1495 7.1832 | 0.002 | 0.0010 |
| Our DFT code | r2scan+rvv10 | 500 | Zn5Sb1Se4S1Cl3 | 24.516 | 39 | −49193.58178 | 5.1822 7.1138 | 0.001 | 0.0020 |
| Our DFT code | r2scan (the frozen core as stored) | 500 | Zn5Sb1Se4S1Cl3 | 24.516 | 12 | −49209.06705 | 5.1622 7.2147 | 0.795 | 0.0409 |
| Our DFT code | r2scan (the frozen core as stored) | 500 | Zn5Sb1Se4S1Cl3 | 24.516 | 39 | −49209.06776 | 5.1940 7.1487 | 0.795 | 0.0417 |
| Our DFT code | r2scan (the frozen core as stored) | 500 | Zn5Sb1Se4S1Cl3 | 24.516 | 39 | −49209.06776 | 5.1940 7.1487 |  |  |
| Our DFT code | hse06 (the frozen core as stored) | 500 | Zn5Sb1Se4S1Cl3 | 24.516 | 12 | −49120.55908 | 4.8511 7.3655 |  |  |
| Our DFT code | r2scan (the frozen core as stored) | 500 | Zn5Sb1Se4S1Cl3 | 24.516 | 24 | −49209.06777 | 5.2194 7.2146 | 0.795 | 0.0416 |
| VASP | r2scan | 330 | Zn5Sb1Se4S1Cl3 | 24.516 | 24 | −166.12623 |  | 0.743 | 0.0339 |
| VASP | r2scan+rvv10 | 330 | Zn5Sb1Se4S1Cl3 | 24.516 | 24 | −162.63643 |  | 0.042 | 0.0884 |
| Our DFT code | r2scan | 500 | Zn5Sb1Se4S1Cl3 | 24.516 | 12 | −49209.07180 | 5.1656 7.2185 | 0.810 | 0.0405 |
| Our DFT code | r2scan | 500 | Zn5Sb1Se4S1Cl3 | 24.516 | 39 | −49209.07250 | 5.1976 7.1528 | 0.810 | 0.0412 |
| Our DFT code | r2scan | 500 | Zn5Sb1Se4S1Cl3 | 24.516 | 12 | −49209.07180 | 5.1656 7.2185 |  |  |
| Our DFT code | r2scan | 500 | Zn5Sb1Se4S1Cl3 | 24.516 | 18 | −49209.07229 | 5.1655 7.2185 |  |  |

Its other runs
| Program | Run | Functional | Cutoff or basis | Atoms | k-mesh | Charge | Energy (eV) | Levels round the gap (eV) |
| --- | --- | --- | --- | --- | --- | --- | --- | --- |
| VASP | supercell | pbesol | 300 eV | 56 | one point |  | −193.73305 | 1.559 1.743 3.904 4.034 |
| VASP | supercell | pbesol | 300 eV | 56 | one point | -1 | −192.01976 | 1.728 1.899 3.888 4.141 |
| VASP | supercell | pbesol | 300 eV | 56 | one point | -1 | −192.71856 | 1.457 1.633 3.868 3.914 |
| VASP | supercell | pbesol | 300 eV | 56 | one point | -1 | −192.80509 | 1.498 1.662 3.892 3.936 |
| VASP | supercell | pbesol | 300 eV | 56 | one point | +1 | −195.96192 | 1.125 1.337 1.488 3.764 |
| VASP | supercell | pbesol | 300 eV | 56 | one point | +1 | −195.96355 | 1.127 1.334 1.490 3.770 |
| VASP | supercell | pbesol | 300 eV | 56 | one point | +1 | −195.95973 | 1.130 1.336 1.489 3.772 |
| VASP | supercell | pbesol | 300 eV | 56 | one point |  | −194.44648 | 1.395 1.538 3.832 3.869; 1.246 1.455 1.620 3.856 |
| VASP | supercell | pbesol | 300 eV | 56 | one point |  | −194.44871 | 1.385 1.530 3.821 3.871; 1.235 1.446 1.612 3.845 |
| VASP | supercell | r2scan+rvv10 | 330 eV | 56 | one point |  | −650.70843 | 1.321 1.505 4.092 4.101 |
| VASP | supercell | r2scan+rvv10 | 330 eV | 56 | one point | -1 | −643.19319 | 1.256 1.423 3.980 4.013 |
| VASP | supercell distorted for a carrier | pbesol | 300 eV | 56 | one point | -1 | −192.70113 | 1.637 1.809 3.959 4.091 |
| VASP | supercell distorted for a carrier | pbesol | 300 eV | 56 | one point | -1 | −192.68580 | 1.645 1.819 3.957 4.090 |
| VASP | supercell distorted for a carrier | pbesol | 300 eV | 56 | one point | -1 | −192.60997 | 1.706 1.887 3.959 4.149 |
| VASP | supercell distorted for a carrier | pbesol | 300 eV | 56 | one point | -1 | −192.19010 | 1.566 1.738 3.919 4.017 |
| VASP | supercell | hse06 | 330 eV | 56 | one point | -1 | −217.29997 | 0.977 1.122 4.182 4.212 |
| VASP | supercell | hse06 | 330 eV | 56 | one point |  | −218.05593 | 1.048 1.201 4.302 4.314 |
| VASP | supercell | hse06 | 330 eV | 56 | one point |  | −218.61803 | 0.829 0.964 4.098 4.125; 0.647 0.980 1.399 4.160 |
